# A swap for F1-1: Na4Tl2Zn12Ag3Hg3Au36

Its self-consistent runs, the preliminary ones and those for corrections included. Energies and band edges depend on the cutoff and k-points, and different programs and functionals share no zero
| Program | Functional | Cutoff (eV) | Cell | Å³/atom | k-points | Energy (eV) | Pressure (GPa) | Largest force (eV/Å) |
| --- | --- | --- | --- | --- | --- | --- | --- | --- |
| Our DFT code | r2scan+rvv10 | 500 | Na4Ag3Au36Hg3Zn12Tl2 | 17.129 | 7 | −606824.49959 | −0.414 | 0.0893 |
| Our DFT code | r2scan+rvv10 | 500 | Na4Ag3Au36Hg3Zn12Tl2 | 17.063 | 23 | −606824.85295 | −0.003 | 0.0017 |
| Our DFT code | r2scan+rvv10 | 500 | Na4Ag3Au36Hg3Zn12Tl2 | 17.063 | 50 | −606824.85988 | 0.019 | 0.0213 |
| Our DFT code | r2scan+rvv10 | 500 | Na4Ag3Au36Hg3Tl2Zn12 | 17.063 | 14 | −606824.87916 | −0.001 | 0.0029 |
| Our DFT code | r2scan+rvv10 (spin) | 500 | Na4Ag3Au36Hg3Tl2Zn12 | 17.063 | 14 | −606824.87916 | −0.001 | 0.0029 |
| Our DFT code | r2scan+rvv10 | 500 | Na4Ag3Au36Tl2Hg3Zn12 | 17.063 | 14 | −606824.89484 | 0.027 | 0.0034 |
| Our DFT code | r2scan+rvv10 (spin) | 500 | Na4Ag3Au36Tl2Hg3Zn12 | 17.063 | 14 | −606824.89484 | 0.027 | 0.0034 |
| Our DFT code | r2scan+rvv10 | 500 | Na4Ag3Au36Hg3Zn12Tl2 | 17.063 | 14 | −606824.87945 | 0.024 | 0.0023 |
| Our DFT code | r2scan+rvv10 (spin) | 500 | Na4Ag3Au36Hg3Zn12Tl2 | 17.063 | 14 | −606824.87945 | 0.024 | 0.0023 |
| Our DFT code | r2scan+rvv10 | 500 | Na4Ag3Au36Hg3Zn12Tl2 | 17.063 | 74 | −606824.86654 | 0.037 | 0.0227 |
| Our DFT code | r2scan+rvv10 | 500 | Na4Ag3Au36Hg3Zn12Tl2 | 17.063 | 26 | −606824.87665 |  |  |
| Our DFT code | r2scan+rvv10 | 500 | Na4Ag3Au36Hg3Zn12Tl2 | 17.063 | 14 | −606824.89434 | 0.024 | 0.0333 |
| Our DFT code | r2scan+rvv10 | 500 | Na4Ag3Au36Tl2Hg3Zn12 | 17.063 | 74 | −606824.85325 | 0.041 | 0.0393 |
| Our DFT code | r2scan+rvv10 | 500 | Na4Ag3Au36Hg3Tl2Zn12 | 17.063 | 74 | −606824.84434 | 0.015 | 0.0416 |
| Our DFT code | r2scan+rvv10 | 500 | Na4Ag3Au36Hg3Zn12Tl2 | 17.063 | 74 | −606824.82998 | 0.042 | 0.0400 |
| Our DFT code | r2scan+rvv10 | 500 | Na4Ag3Au36Hg3Zn12Tl2 | 17.063 | 14 | −606824.89781 | 0.009 | 0.0051 |
